# A shear to the peak of the stress for F1-1: Mn2Cu2Sn2O9

Its self-consistent runs, the preliminary ones and those for corrections included. Energies and band edges depend on the program, functional, cutoff and k-points. A gap that is reported also takes in k-points off these meshes
| Program | Functional | Cutoff (eV) | Cell | Å³/atom | k-points | Energy (eV) | Band edges on its mesh (eV) | Pressure (GPa) | Largest force (eV/Å) |
| --- | --- | --- | --- | --- | --- | --- | --- | --- | --- |
| Our DFT code | r2scan+rvv10 (spin) | 500 | Cu4Mn4Sn4O18 | 10.899 | 19 | −76511.12942 |  | −0.422 | 0.2018 |
| Our DFT code | r2scan+rvv10 (spin) | 500 | Cu4Mn4Sn4O18 | 10.873 | 68 | −76511.15012 |  | −0.003 | 0.0097 |
| Our DFT code | r2scan+rvv10 (spin) | 500 | Cu4Mn4Sn4O18 | 10.873 | 146 | −76511.15051 |  | −0.003 | 0.0095 |
| Our DFT code | r2scan+rvv10 (spin) | 500 | Cu4Mn4Sn4O18 | 10.873 | 122 | −76511.13783 |  | −0.006 | 0.0027 |
| Our DFT code | r2scan+rvv10 (spin) | 500 | Cu4Mn4Sn4O18 | 10.982 | 122 | −76511.10471 |  | −1.841 | 0.0010 |
| Our DFT code | r2scan+rvv10 (spin) | 500 | Cu4Mn4Sn4O18 | 10.982 | 122 | −76511.12386 |  | −1.394 | 0.0011 |
| Our DFT code | r2scan+rvv10 (spin) | 500 | Cu4Mn4Sn4O18 | 10.982 | 122 | −76511.11060 |  | −1.761 | 0.0017 |
| Our DFT code | r2scan+rvv10 (spin) | 500 | Cu4Mn4Sn4O18 | 10.873 | 122 | −76511.13401 |  | −0.081 | 0.0023 |
| Our DFT code | r2scan+rvv10 (spin) | 500 | Cu4Mn4Sn4O18 | 10.873 | 122 | −76511.13042 |  | 0.114 | 0.0018 |
| Our DFT code | r2scan+rvv10 (spin) | 500 | Cu4Mn4Sn4O18 | 10.879 | 122 | −76511.13853 |  | −0.029 | 0.0016 |
| Our DFT code | r2scan+rvv10 (spin) | 500 | Cu4Mn4Sn4O18 | 10.877 | 122 | −76511.13854 |  | 0.008 | 0.0021 |
| Our DFT code | r2scan+rvv10 (spin) | 500 | Cu4Mn4Sn4O18 | 10.877 | 122 | −76511.13854 |  | 0.002 | 0.0016 |
| Our DFT code | r2scan+rvv10 (spin) | 500 | Cu4Mn4Sn4O18 | 10.888 | 122 | −76510.94232 |  | 0.168 | 0.0011 |
| Our DFT code | r2scan+rvv10 (spin) | 500 | Cu4Mn4Sn4O18 | 10.895 | 122 | −76510.94912 |  | −0.025 | 0.0009 |
| Our DFT code | r2scan+rvv10 (spin) | 500 | Cu4Mn4Sn4O18 | 10.894 | 122 | −76510.94956 |  | −0.031 | 0.0010 |
| Our DFT code | r2scan+rvv10 (spin) | 500 | Cu4Mn4Sn4O18 | 10.915 | 122 | −76510.32749 |  | −0.095 | 0.0054 |
| Our DFT code | r2scan+rvv10 (spin) | 500 | Cu4Mn4Sn4O18 | 10.891 | 122 | −76510.33903 |  | 0.128 | 0.0075 |
| Our DFT code | r2scan+rvv10 (spin) | 500 | Cu4Mn4Sn4O18 | 10.901 | 122 | −76510.33890 |  | −0.019 | 0.0064 |
| Our DFT code | r2scan+rvv10 (spin) | 500 | Cu4Mn4Sn4O18 | 10.907 | 122 | −76509.36867 |  | 0.228 | 0.0037 |
| Our DFT code | r2scan+rvv10 (spin) | 500 | Cu4Mn4Sn4O18 | 10.918 | 122 | −76509.37431 |  | 0.057 | 0.0091 |
| Our DFT code | r2scan+rvv10 (spin) | 500 | Cu4Mn4Sn4O18 | 10.922 | 122 | −76509.37781 |  | −0.019 | 0.0116 |
| Our DFT code | r2scan+rvv10 (spin) | 500 | Cu4Mn4Sn4O18 | 10.942 | 122 | −76508.19542 |  | 0.536 | 0.0091 |
| Our DFT code | r2scan+rvv10 (spin) | 500 | Cu4Mn4Sn4O18 | 10.966 | 62 | −76508.28425 |  | 1.377 | 0.0092 |
| Our DFT code | r2scan+rvv10 (spin) | 500 | Cu4Mn4Sn4O18 | 11.059 | 62 | −76508.35001 | 10.6357 11.1493 | 0.697 | 0.0030 |
| Our DFT code | r2scan+rvv10 (spin) | 500 | Cu4Mn4Sn4O18 | 11.043 | 62 | −76508.35471 | 10.7059 11.1723 | 0.758 | 0.0094 |
| Our DFT code | r2scan+rvv10 (spin) | 500 | Cu4Mn4Sn4O18 | 11.063 | 62 | −76508.35630 | 10.6720 11.1428 | 0.440 | 0.0088 |
| Our DFT code | r2scan+rvv10 (spin) | 500 | Cu4Mn4Sn4O18 | 11.092 | 62 | −76508.35952 | 10.6158 11.1126 | 0.124 | 0.0091 |
| Our DFT code | r2scan+rvv10 (spin) | 500 | Cu4Mn4Sn4O18 | 11.103 | 62 | −76508.36024 | 10.5935 11.0979 | −0.054 | 0.0113 |
| Our DFT code | r2scan+rvv10 (spin) | 500 | Cu4Mn4Sn4O18 | 11.274 | 62 | −76507.61660 |  | 0.034 | 0.0059 |
| Our DFT code | r2scan+rvv10 (spin) | 500 | Cu4Mn4Sn4O18 | 11.273 | 62 | −76507.98398 | 10.3035 10.7769 | 0.218 | 0.0117 |
| Our DFT code | r2scan+rvv10 (spin) | 500 | Cu4Mn4Sn4O18 | 11.270 | 62 | −76508.08999 | 10.2739 10.9417 | 0.057 | 0.0087 |
| Our DFT code | r2scan+rvv10 (spin) | 500 | Cu4Mn4Sn4O18 | 11.272 | 62 | −76508.11777 | 10.2685 10.9240 | −0.199 | 0.0101 |
| Our DFT code | r2scan+rvv10 (spin) | 500 | Cu4Mn4Sn4O18 | 11.258 | 62 | −76508.11830 | 10.2912 10.9483 | −0.024 | 0.0088 |
| Our DFT code | r2scan+rvv10 (spin) | 500 | Cu4Mn4Sn4O18 | 11.257 | 62 | −76508.11820 | 10.2939 10.9510 | 0.003 | 0.0122 |
| Our DFT code | r2scan+rvv10 (spin) | 500 | Cu4Mn4Sn4O18 | 10.912 | 122 | −76509.89560 |  | −0.067 | 0.0079 |
| Our DFT code | r2scan+rvv10 (spin) | 500 | Cu4Mn4Sn4O18 | 10.908 | 122 | −76509.89519 |  | 0.003 | 0.0057 |
| Our DFT code | r2scan+rvv10 (spin) | 500 | Cu4Mn4Sn4O18 | 10.915 | 122 | −76509.64456 |  | −0.017 | 0.0053 |
| Our DFT code | r2scan+rvv10 (spin) | 500 | Cu4Mn4Sn4O18 | 11.014 | 122 | −76508.85230 |  | 0.043 | 0.0033 |
| Our DFT code | r2scan+rvv10 (spin) | 500 | Cu4Mn4Sn4O18 | 11.014 | 62 | −76508.86785 |  | 0.175 | 0.0070 |
| Our DFT code | r2scan+rvv10 (spin) | 500 | Cu4Mn4Sn4O18 | 11.027 | 62 | −76508.87379 |  | 0.146 | 0.0081 |
| Our DFT code | r2scan+rvv10 (spin) | 500 | Cu4Mn4Sn4O18 | 11.042 | 62 | −76508.87615 |  | −0.086 | 0.0100 |
| Our DFT code | r2scan+rvv10 (spin) | 500 | Cu4Mn4Sn4O18 | 11.036 | 62 | −76508.87426 |  | 0.027 | 0.0100 |
